# Thermal expansion and heat capacity: Na15TaVSbO15, polymorph S5

The nominal charges in Na15TaVSbO15 are Na +1, Ta +5, V +5, Sb +5 and O -2.

Thermal expansion and heat capacity of polymorph S5, from harmonic phonons in the learned potential
| At 300 K | Value | Error bar | The bar covers |
| --- | --- | --- | --- |
| Volume expansion, first order (10⁻⁶/K) | 43.6 | ±7.0 | supercell, mesh and strain |
| Grüneisen parameter, αBV/Cv | 0.99 | ±0.16 | supercell, mesh and strain |
| Cp (J/(K mol of atoms)) | 20.85 | ±0.20 | supercell, mesh and strain; the expansion's bar |
| Vibrational entropy (J/(K mol of atoms)) | 22.14 | ±0.02 | supercell, mesh and strain |
| Static bulk modulus (GPa) | 56.7 | ±0.3 | supercell, mesh and strain |
| Cp (J/(g K)) | 0.733 | ±0.007 | supercell, mesh and strain; the expansion's bar |
| Debye temperature of the hot limit, from the mean square frequency (K) | 667 | not calculated | nothing |

Linear expansion of S5 at 300 K, to first order (10⁻⁶/K)
| Run | Along a | Along b | Along c | Least principal value | Middle | Greatest |
| --- | --- | --- | --- | --- | --- | --- |
| Main | 1.3 | 41.3 | 5.7 | −7.5 | 9.9 | 41.3 |
| Repeated with other settings | −8.0 | 31.3 | 11.8 | −8.0 | 13.4 | 31.3 |

Against temperature
| T (K) | Volume expansion, first order (10⁻⁶/K) | Volume expansion, quasi-harmonic over volume (10⁻⁶/K) | Cp, first order (J/(g K)) | Bulk modulus, quasi-harmonic over volume (GPa) |
| --- | --- | --- | --- | --- |
| 100 | 15.9 | none | 0.328 | none |
| 200 | 36.0 | none | 0.605 | none |
| 300 | 43.6 | none | 0.733 | none |
| 400 | 47.1 | none | 0.800 | none |
| 600 | 49.9 | none | 0.868 | none |

Sources of the error bar on the first-order volume expansion of S5, added in quadrature
| Source | Arithmetic | Change (10⁻⁶/K) |
| --- | --- | --- |
| supercell, mesh and strain | 36.68 − 43.65 | −6.97 |

Limits and warnings
No bar covers anharmonicity beyond the quasi-harmonic level or the functional's error.
For S5 the route over volume gave too little to compare with, so the expansion's bar lacks the two theories' difference, which may be its largest part.
With the force constants interpolated between the supercell's own wave vectors, S5 has imaginary modes down to 0.53i THz, which are left out of any sum that meets them. At q = (0, 0, −1/2) in the conventional cell's reciprocal axes, interpolation gives 0.53i THz, and a supercell that holds that wave vector gives 0.35i THz. So the structure may distort when cold, and values that hang on the lowest modes are unsure.
In S5 56% of the rms force at 600 K isn't harmonic, so its values at that temperature and above are rough.
For O in S5 41% of the rms force isn't harmonic at 300 K, so that element's motion is rough from there.
No separate long-range electric term is added to the phonons, so the splitting of longitudinal from transverse optical modes is missing at Γ and rough near it.
Values above room temperature assume that the phase survives.

Wall time and hardware
The relaxation and the phonons at rest, under strain and at each volume, with their tests, in the learned potential, for S5 (33 atoms in the cell): 37 s on one H100 and 20 CPU cores, both shared with up to five other calculations.
